# Phonons of Ga in DFT: Zn3Ga8Co

Calculated with VASP (r²SCAN+rVV10) and phonopy.

## The displacements

| Run | Atom | Displacement (Å) | Energy above the undisplaced cell (meV) | Restoring force over displacement (eV/Å²) | Electronic steps |
| --- | --- | --- | --- | --- | --- |
| 1 | Ga 1 | −0.0152 0.0130 0.0000 | 0.83 | 5.682 | 31 |
| 2 | Ga 1 | 0.0000 0.0128 −0.0153 | 0.78 | 5.111 | 35 |
| 3 | Ga 1 | 0.0152 −0.0130 0.0000 | 0.52 | 5.887 | 28 |
| 4 | Ga 1 | −0.0000 −0.0128 0.0153 | 0.63 | 4.728 | 28 |

## The run that the report quotes

```
DAV:  22    -0.702632007979E+03   -0.18861E-04   -0.10879E-04 20352   0.714E-02    0.192E-02
DAV:  23    -0.702632001156E+03    0.68229E-05   -0.10788E-05 12232   0.580E-02    0.272E-02
DAV:  24    -0.702631989521E+03    0.11635E-04   -0.71332E-06  9816   0.108E-02    0.278E-02
DAV:  25    -0.702632006633E+03   -0.17112E-04   -0.90644E-06 11528   0.267E-02    0.164E-02
DAV:  26    -0.702632024236E+03   -0.17603E-04   -0.34266E-06  7000   0.150E-02    0.128E-02
DAV:  27    -0.702632026773E+03   -0.25373E-05   -0.53583E-07  6968   0.529E-03    0.124E-02
DAV:  28    -0.702632026871E+03   -0.97352E-07   -0.26867E-07  6952   0.279E-03
   1 F= -.70263203E+03 E0= -.70261518E+03  d E =-.336990E-01
```

```
  FREE ENERGIE OF THE ION-ELECTRON SYSTEM (eV)
  ---------------------------------------------------
  free  energy   TOTEN  =      -702.63202687 eV

  energy  without entropy=     -702.59832786  energy(sigma->0) =     -702.61517736
 POSITION                                       TOTAL-FORCE (eV/Angst)
 -----------------------------------------------------------------------------------
      2.23380     10.14340     -7.16713        -0.072674      0.079582      0.031277
     -4.43713     13.93347     -7.16713         0.001269     -0.016901      0.011673
     -2.21857     10.15637     -7.16713         0.003005     -0.017264      0.011224
      0.00000      6.37927     -7.16713        -0.000485     -0.017431      0.010903
      2.21857     17.71057     -7.16713         0.000693     -0.016998      0.010825
      4.43713     13.93347     -7.16713         0.000578     -0.016118      0.011645
     -2.21857     17.71057     -7.16713         0.003635     -0.016588      0.010159
      0.00000     13.93347     -7.16713         0.000137     -0.018119      0.010445
      2.21857     10.15637     -2.65017         0.000907     -0.016481      0.010686
      4.43713      6.37927     -2.65017        -0.000068     -0.016665      0.010545
     -2.21857     10.15637     -2.65017         0.000533     -0.017215      0.010368
     -0.00000      6.37927     -2.65017         0.000036     -0.016525      0.011521
     -6.65570     10.15637     -2.65017         0.000918     -0.016487      0.011277
     -4.43713      6.37927     -2.65017         0.000550     -0.016381      0.011196
      6.65570     10.15637     -2.65017         0.000557     -0.017252      0.010985
      0.00000     13.93347     -2.65017         0.000329     -0.016589      0.010854
      2.21857      8.72913     -4.90865        -0.006227      0.008353      0.023541
     -4.43713     12.50623     -4.90865        -0.000183      0.016215      0.010221
     -2.21857      8.72913     -4.90865        -0.001900      0.016746      0.010468
      0.00000      4.95203     -4.90865         0.000045      0.016270      0.010014
      2.21857     16.28333     -4.90865        -0.000815      0.016436      0.010347
      4.43713     12.50623     -4.90865        -0.001009      0.017366      0.009151
     -2.21857     16.28333     -4.90865        -0.001653      0.015965      0.009901
      0.00000     12.50623     -4.90865         0.001682      0.015299      0.009251
      2.21857      8.72913     -0.39169        -0.000990      0.016458      0.010248
      4.43713      4.95203     -0.39169        -0.000519      0.017896      0.010735
     -2.21857      8.72913     -0.39169        -0.001277      0.016222      0.010515
     -0.00000      4.95203     -0.39169         0.001219      0.014874      0.011317
     -6.65570      8.72913     -0.39169        -0.006377      0.008368     -0.002979
     -4.43713      4.95203     -0.39169        -0.000025      0.016371      0.010259
      6.65570      8.72913     -0.39169        -0.001903      0.016536      0.009781
      0.00000     12.50623     -0.39169        -0.000117      0.016125      0.010182
     -6.65570     12.50623     -6.38375        -0.000171      0.017154     -0.010830
      4.43713     16.28333     -6.38375         0.000162      0.016695     -0.011444
      6.65570     12.50623     -6.38375        -0.000243      0.016778     -0.010980
     -0.00000     16.28333     -6.38375         0.000004      0.016816     -0.010994
      2.21857     12.50623     -6.38375        -0.000819     -0.045012     -0.031645
     -4.43713     16.28333     -6.38375         0.025686     -0.002574     -0.000783
     -2.21857     12.50623     -6.38375        -0.000225      0.016761     -0.011230
      0.00000      8.72913     -6.38375         0.004052      0.022254     -0.015869
      2.21857      4.95203     -1.86679        -0.000638      0.016654     -0.010914
     -4.43713      8.72913     -1.86679        -0.000656      0.015650     -0.011292
     -2.21857      4.95203     -1.86679        -0.000211      0.017139     -0.010719
     -0.00000     16.28333     -1.86679        -0.000586      0.015620     -0.011296
      2.21857     12.50623     -1.86679         0.000058      0.017111     -0.011522
      4.43713      8.72913     -1.86679         0.001370      0.016422     -0.010091
     -2.21857     12.50623     -1.86679         0.000031      0.016865     -0.011007
     -0.00000      8.72913     -1.86679         0.001021      0.016877     -0.011649
     -6.65570     13.93347     -8.64224         0.000176     -0.017756     -0.011121
      4.43713     17.71057     -8.64224         0.000104     -0.016720     -0.010422
      6.65570     13.93347     -8.64224         0.000204     -0.016331     -0.009839
     -0.00000     17.71057     -8.64224         0.000416     -0.016401     -0.010477
      2.21857     13.93347     -8.64224         0.000180     -0.017735     -0.010042
     -4.43713     17.71057     -8.64224         0.023838     -0.012315     -0.028168
     -2.21857     13.93347     -8.64224         0.000742     -0.016974     -0.010260
      0.00000     10.15637     -8.64224         0.019568     -0.016565      0.005121
      2.21857      6.37927     -4.12527         0.001249     -0.016587     -0.010824
     -4.43713     10.15637     -4.12527         0.000175     -0.016774     -0.010441
     -2.21857      6.37927     -4.12527        -0.000021     -0.016611     -0.010146
      0.00000     17.71057     -4.12527         0.000844     -0.015930     -0.009514
      2.21857     13.93347     -4.12527         0.001229     -0.016552     -0.009322
      4.43713     10.15637     -4.12527         0.001493     -0.016026     -0.007765
     -2.21857     13.93347     -4.12527         0.000408     -0.017052     -0.010594
      0.00000     10.15637     -4.12527         0.000686     -0.016947     -0.012453
 -----------------------------------------------------------------------------------
    total drift:                               -0.001584      0.000984      0.005011
```

## Frequencies at the wave vectors that the supercell holds, in THz

(0.500, 0.500, 0.000): 1.38 1.52 2.50 2.61 3.38 3.40 4.46 4.87 5.30 6.06 6.58 7.04

(−0.375, 0.125, 0.250): 1.69 1.71 2.37 2.54 3.42 3.60 3.86 5.21 5.39 5.58 6.93 7.11

(0.000, 0.000, 0.500): 1.80 1.80 2.00 2.00 4.12 4.12 4.41 4.41 5.08 5.08 7.06 7.06

(0.500, 0.500, 0.500): 1.85 1.85 2.07 2.07 3.83 3.83 4.82 4.82 5.19 5.19 6.92 6.92

(0.250, 0.250, 0.000): 1.92 2.13 2.52 2.77 3.06 3.27 4.22 4.93 5.77 5.81 6.82 7.16

(−0.250, −0.250, 0.500): 2.20 2.20 2.76 2.76 2.85 2.85 4.72 4.72 5.35 5.35 7.07 7.07

Further known sources of error: the form of the fit or interpolation.
